# A search under pressure: CaCu5P4O16

DFT here is VASP in r²SCAN+rVV10.

S20 at 5 GPa, as DFT relaxed it:
P1; a 4.753, b 5.158, c 11.988, α 78.7, β 88.8, γ 69.5
Ca 0.161 0.618 0.824
Cu 0.789 0.202 0.655
Cu 0.029 0.623 0.491
Cu 0.286 0.057 0.335
Cu 0.486 0.854 0.008
Cu 0.766 0.145 0.166
P 0.838 0.218 0.901
P 0.639 0.427 0.382
P 0.417 0.808 0.604
P 0.106 0.565 0.125
O 0.816 0.370 0.498
O 0.688 0.534 0.858
O 0.226 0.007 0.677
O 0.732 0.826 0.593
O 0.416 0.509 0.659
O 0.238 0.630 0.009
O 0.828 0.193 0.319
O 0.338 0.385 0.408
O 0.254 0.868 0.485
O 0.778 0.054 0.815
O 0.796 0.545 0.103
O 0.175 0.164 0.916
O 0.622 0.717 0.319
O 0.315 0.265 0.186
O 0.099 0.786 0.193
O 0.709 0.105 0.012
Ca has 7 O at 2.28–2.50 Å; Cu has 4 or 5 O at 1.90–2.30 Å; P has 4 O at 1.51–1.56 Å.

VASP's OSZICAR for S20 at 5 GPa, and the stress from its OUTCAR, to which the script adds a correction for the finite basis (the Pulay stress):
       N       E                     dE             d eps       ncg     rms          rms(c)
DAV:   1     0.271196255412E+04    0.27120E+04   -0.98282E+04 12712   0.184E+03
DAV:   2     0.933504879028E+02   -0.26186E+04   -0.24393E+04 16048   0.850E+02
DAV:   3    -0.304843230890E+03   -0.39819E+03   -0.38441E+03 21000   0.295E+02
DAV:   4    -0.330035609873E+03   -0.25192E+02   -0.24580E+02 20928   0.942E+01
DAV:   5    -0.331501502977E+03   -0.14659E+01   -0.14444E+01 21776   0.196E+01
DAV:   6    -0.331601843312E+03   -0.10034E+00   -0.99491E-01 20992   0.555E+00    0.429E+01
DAV:   7    -0.250883406045E+03    0.80718E+02   -0.85655E+01 20032   0.659E+01    0.563E+01
DAV:   8    -0.245973559325E+03    0.49098E+01   -0.15089E+01 18072   0.379E+01    0.414E+01
DAV:   9    -0.244070369053E+03    0.19032E+01   -0.55475E+00 18824   0.281E+01    0.359E+01
DAV:  10    -0.242603803409E+03    0.14666E+01   -0.83586E+00 19808   0.271E+01    0.275E+01
DAV:  11    -0.242696266931E+03   -0.92464E-01   -0.63569E+00 21168   0.169E+01    0.186E+01
DAV:  12    -0.242612575325E+03    0.83692E-01   -0.17334E+00 18248   0.125E+01    0.102E+01
DAV:  13    -0.242508880061E+03    0.10370E+00   -0.69956E-01 20120   0.114E+01    0.624E+00
DAV:  14    -0.242479585682E+03    0.29294E-01   -0.39685E-01 18184   0.987E+00    0.359E+00
DAV:  15    -0.242500130072E+03   -0.20544E-01   -0.32577E-01 20288   0.575E+00    0.280E+00
DAV:  16    -0.242513378417E+03   -0.13248E-01   -0.64314E-02 19416   0.348E+00    0.199E+00
DAV:  17    -0.242515707521E+03   -0.23291E-02   -0.66884E-02 16128   0.212E+00    0.122E+00
DAV:  18    -0.242510192844E+03    0.55147E-02   -0.63085E-03 17280   0.158E+00    0.846E-01
DAV:  19    -0.242505879987E+03    0.43129E-02   -0.71277E-03 21648   0.134E+00    0.507E-01
DAV:  20    -0.242505071100E+03    0.80889E-03   -0.57043E-03 22024   0.738E-01    0.398E-01
DAV:  21    -0.242504449379E+03    0.62172E-03   -0.53402E-04 19600   0.556E-01    0.307E-01
DAV:  22    -0.242504028679E+03    0.42070E-03   -0.12655E-03 23144   0.750E-01    0.133E-01
DAV:  23    -0.242504075539E+03   -0.46859E-04   -0.10645E-03 21856   0.252E-01    0.638E-02
DAV:  24    -0.242504075659E+03   -0.12013E-06   -0.16728E-04 15864   0.102E-01    0.581E-02
DAV:  25    -0.242504081204E+03   -0.55455E-05   -0.22528E-05 12360   0.120E-01
   1 F= -.24250408E+03 E0= -.24250408E+03  d E =-.544131E-16  mag=     4.9978
  in kB      44.57198    44.51900    44.35101     0.11454     0.12521     0.12472
  external pressure =       44.48 kB  Pullay stress =        0.00 kB

S36 at 5 GPa, as DFT relaxed it:
P1; a 4.829, b 5.190, c 11.535, α 86.3, β 88.9, γ 69.6
Ca 0.223 0.692 0.824
Cu 0.757 0.608 0.657
Cu 0.995 0.968 0.490
Cu 0.267 0.345 0.338
Cu 0.505 0.027 0.011
Cu 0.768 0.376 0.163
P 0.884 0.298 0.893
P 0.613 0.731 0.381
P 0.384 0.198 0.606
P 0.116 0.774 0.124
O 0.780 0.723 0.497
O 0.735 0.582 0.827
O 0.190 0.446 0.670
O 0.684 0.227 0.581
O 0.399 0.928 0.673
O 0.276 0.795 0.009
O 0.811 0.475 0.319
O 0.317 0.693 0.411
O 0.224 0.199 0.490
O 0.851 0.080 0.821
O 0.819 0.741 0.094
O 0.197 0.292 0.919
O 0.591 0.997 0.314
O 0.313 0.499 0.187
O 0.085 0.021 0.193
O 0.717 0.284 0.009
Ca has 7 O at 2.18–2.61 Å; Cu has 4 or 5 O at 1.89–2.14 Å; P has 4 O at 1.50–1.56 Å.

VASP's OSZICAR for S36 at 5 GPa, and the stress from its OUTCAR, to which the script adds a correction for the finite basis (the Pulay stress):
       N       E                     dE             d eps       ncg     rms          rms(c)
DAV:   1     0.271436731497E+04    0.27144E+04   -0.98316E+04 12720   0.184E+03
DAV:   2     0.960498579891E+02   -0.26183E+04   -0.24390E+04 15888   0.851E+02
DAV:   3    -0.305095579568E+03   -0.40115E+03   -0.38719E+03 21040   0.296E+02
DAV:   4    -0.330663665973E+03   -0.25568E+02   -0.24972E+02 20840   0.953E+01
DAV:   5    -0.332151346918E+03   -0.14877E+01   -0.14666E+01 21888   0.196E+01
DAV:   6    -0.332246489582E+03   -0.95143E-01   -0.94398E-01 20712   0.548E+00    0.434E+01
DAV:   7    -0.250451552898E+03    0.81795E+02   -0.85533E+01 19704   0.652E+01    0.563E+01
DAV:   8    -0.246180469338E+03    0.42711E+01   -0.20385E+01 18496   0.373E+01    0.421E+01
DAV:   9    -0.243983226011E+03    0.21972E+01   -0.54321E+00 17968   0.285E+01    0.343E+01
DAV:  10    -0.243531743309E+03    0.45148E+00   -0.59298E+00 22024   0.221E+01    0.272E+01
DAV:  11    -0.243799027468E+03   -0.26728E+00   -0.57356E+00 21696   0.189E+01    0.308E+01
DAV:  12    -0.242347710126E+03    0.14513E+01   -0.39500E+00 15960   0.241E+01    0.117E+01
DAV:  13    -0.242499666030E+03   -0.15196E+00   -0.12379E+00 18640   0.987E+00    0.739E+00
DAV:  14    -0.242554672459E+03   -0.55006E-01   -0.46375E-01 19288   0.959E+00    0.472E+00
DAV:  15    -0.242534993326E+03    0.19679E-01   -0.23798E-01 21144   0.817E+00    0.297E+00
DAV:  16    -0.242540141365E+03   -0.51480E-02   -0.17158E-01 18712   0.311E+00    0.171E+00
DAV:  17    -0.242544854343E+03   -0.47130E-02   -0.54886E-02 17320   0.301E+00    0.764E-01
DAV:  18    -0.242545327537E+03   -0.47319E-03   -0.21638E-02 15872   0.159E+00    0.629E-01
DAV:  19    -0.242545156318E+03    0.17122E-03   -0.60037E-03 16608   0.115E+00    0.480E-01
DAV:  20    -0.242544391973E+03    0.76435E-03   -0.38216E-03 20272   0.753E-01    0.346E-01
DAV:  21    -0.242544691772E+03   -0.29980E-03   -0.17411E-03 16136   0.447E-01    0.287E-01
DAV:  22    -0.242544773922E+03   -0.82150E-04   -0.59520E-04 20832   0.137E-01    0.249E-01
DAV:  23    -0.242544711922E+03    0.62001E-04   -0.16852E-04 17344   0.391E-01    0.150E-01
DAV:  24    -0.242544701902E+03    0.10020E-04   -0.26134E-04 21064   0.160E-01    0.100E-01
DAV:  25    -0.242544683572E+03    0.18330E-04   -0.10762E-04 17344   0.855E-02    0.759E-02
DAV:  26    -0.242544659754E+03    0.23818E-04   -0.24622E-05 12720   0.860E-02    0.615E-02
DAV:  27    -0.242544634404E+03    0.25351E-04   -0.13513E-05 11944   0.861E-02    0.398E-02
DAV:  28    -0.242544625084E+03    0.93198E-05   -0.55669E-05 15312   0.554E-02    0.298E-02
DAV:  29    -0.242544622381E+03    0.27025E-05   -0.10790E-05  9424   0.285E-02
   1 F= -.24254462E+03 E0= -.24254462E+03  d E =-.354657E-39  mag=     4.9987
  in kB      44.47784    45.13865    45.17639     0.00167    -0.12187     0.01654
  external pressure =       44.93 kB  Pullay stress =        0.00 kB

S1 at 5 GPa, as DFT relaxed it:
P-1; a 4.846, b 6.220, c 9.194, α 93.0, β 90.5, γ 92.5
Ca 1g 0.000 0.500 0.500
Cu 2i 0.035 0.332 0.885
Cu 2i 0.471 0.142 0.376
Cu 1d 0.500 0.000 0.000
P 2i 0.001 0.159 0.184
P 2i 0.492 0.346 0.697
O 2i 0.914 0.197 0.340
O 2i 0.601 0.322 0.849
O 2i 0.940 0.349 0.089
O 2i 0.588 0.163 0.587
O 2i 0.312 0.111 0.178
O 2i 0.173 0.335 0.692
O 2i 0.398 0.446 0.369
O 2i 0.166 0.036 0.889
Ca has 6 O at 2.26–2.35 Å; Cu has 4 or 5 O at 1.90–2.19 Å; P has 4 O at 1.50–1.58 Å.

VASP's OSZICAR for S1 at 5 GPa, and the stress from its OUTCAR, to which the script adds a correction for the finite basis (the Pulay stress):
       N       E                     dE             d eps       ncg     rms          rms(c)
DAV:   1     0.269603572386E+04    0.26960E+04   -0.98089E+04 15168   0.183E+03
DAV:   2     0.946693011401E+02   -0.26014E+04   -0.24212E+04 19264   0.843E+02
DAV:   3    -0.304474593409E+03   -0.39914E+03   -0.38553E+03 25128   0.293E+02
DAV:   4    -0.329927282098E+03   -0.25453E+02   -0.24866E+02 24960   0.939E+01
DAV:   5    -0.331439152867E+03   -0.15119E+01   -0.14904E+01 26056   0.197E+01
DAV:   6    -0.331541334627E+03   -0.10218E+00   -0.10136E+00 24896   0.557E+00    0.417E+01
DAV:   7    -0.248737243894E+03    0.82804E+02   -0.87298E+01 23360   0.613E+01    0.489E+01
DAV:   8    -0.245295673288E+03    0.34416E+01   -0.17840E+01 23576   0.327E+01    0.377E+01
DAV:   9    -0.243565376023E+03    0.17303E+01   -0.61732E+00 24816   0.197E+01    0.294E+01
DAV:  10    -0.242375762649E+03    0.11896E+01   -0.72179E+00 26184   0.216E+01    0.175E+01
DAV:  11    -0.242518072422E+03   -0.14231E+00   -0.22922E+00 21232   0.117E+01    0.813E+00
DAV:  12    -0.242394849324E+03    0.12322E+00   -0.36332E-01 19728   0.138E+01    0.414E+00
DAV:  13    -0.242443065281E+03   -0.48216E-01   -0.59587E-01 27288   0.736E+00    0.267E+00
DAV:  14    -0.242445285690E+03   -0.22204E-02   -0.13153E-01 18824   0.474E+00    0.118E+00
DAV:  15    -0.242447934331E+03   -0.26486E-02   -0.33708E-02 24360   0.114E+00    0.611E-01
DAV:  16    -0.242449534588E+03   -0.16003E-02   -0.42211E-03 23952   0.540E-01    0.361E-01
DAV:  17    -0.242449933535E+03   -0.39895E-03   -0.14672E-03 21344   0.506E-01    0.192E-01
DAV:  18    -0.242450177162E+03   -0.24363E-03   -0.10132E-03 23400   0.230E-01    0.101E-01
DAV:  19    -0.242450145492E+03    0.31670E-04   -0.14758E-04 19960   0.122E-01    0.718E-02
DAV:  20    -0.242450152616E+03   -0.71233E-05   -0.84544E-05 24208   0.741E-02    0.450E-02
DAV:  21    -0.242450159173E+03   -0.65576E-05   -0.37822E-05 15688   0.938E-02
   1 F= -.24245016E+03 E0= -.24245016E+03  d E =-.210811E-29  mag=     4.9998
  in kB      44.75405    43.91232    45.06127    -0.07223    -0.38499    -0.06777
  external pressure =       44.58 kB  Pullay stress =        0.00 kB

Cu3P2O8 at 5 GPa, as DFT relaxed it:
P21/c; a 5.139, b 11.165, c 4.868, α 90.0, β 111.5, γ 90.0
Cu 4e 0.361 0.160 0.236
Cu 2c 0.000 0.500 0.000
P 4e 0.751 0.117 0.886
O 4e 0.238 0.498 0.778
O 4e 0.481 0.181 0.686
O 4e 0.718 0.414 0.680
O 4e 0.008 0.312 0.411
Cu has 4 or 5 O at 1.91–2.12 Å; P has 4 O at 1.51–1.56 Å.

VASP's OSZICAR for Cu3P2O8 at 5 GPa, and the stress from its OUTCAR, to which the script adds a correction for the finite basis (the Pulay stress):
       N       E                     dE             d eps       ncg     rms          rms(c)
DAV:   1     0.260886299401E+04    0.26089E+04   -0.10239E+05 12728   0.187E+03
DAV:   2     0.677793425651E+02   -0.25411E+04   -0.23449E+04 15608   0.858E+02
DAV:   3    -0.301133334717E+03   -0.36891E+03   -0.35637E+03 20712   0.294E+02
DAV:   4    -0.319622369483E+03   -0.18489E+02   -0.18037E+02 20008   0.747E+01
DAV:   5    -0.320579734344E+03   -0.95736E+00   -0.94495E+00 21616   0.167E+01
DAV:   6    -0.320625072557E+03   -0.45338E-01   -0.45000E-01 19512   0.373E+00    0.408E+01
DAV:   7    -0.240006602524E+03    0.80618E+02   -0.87248E+01 20584   0.633E+01    0.461E+01
DAV:   8    -0.237889234675E+03    0.21174E+01   -0.11064E+01 21480   0.179E+01    0.384E+01
DAV:   9    -0.235289854833E+03    0.25994E+01   -0.68746E+00 19168   0.172E+01    0.212E+01
DAV:  10    -0.235000623121E+03    0.28923E+00   -0.33086E+00 21688   0.120E+01    0.103E+01
DAV:  11    -0.235119204818E+03   -0.11858E+00   -0.70484E-01 16856   0.515E+00    0.235E+00
DAV:  12    -0.235095181215E+03    0.24024E-01   -0.13409E-01 17512   0.337E+00    0.148E+00
DAV:  13    -0.235096404437E+03   -0.12232E-02   -0.41795E-02 19968   0.119E+00    0.103E+00
DAV:  14    -0.235099879888E+03   -0.34755E-02   -0.45210E-03 19384   0.459E-01    0.447E-01
DAV:  15    -0.235100367429E+03   -0.48754E-03   -0.21808E-03 17648   0.489E-01    0.163E-01
DAV:  16    -0.235100666098E+03   -0.29867E-03   -0.74661E-04 20408   0.218E-01    0.728E-02
DAV:  17    -0.235100682414E+03   -0.16316E-04   -0.81110E-05 16496   0.775E-02    0.374E-02
DAV:  18    -0.235100703110E+03   -0.20695E-04   -0.45007E-05 14736   0.515E-02    0.183E-02
DAV:  19    -0.235100707856E+03   -0.47467E-05   -0.72625E-06  9032   0.218E-02
   1 F= -.23510071E+03 E0= -.23510071E+03  d E =-.384125E-19  mag=     6.0000
  in kB      44.08066    44.56575    43.79757     0.00000     0.00000     0.35614
  external pressure =       44.15 kB  Pullay stress =        0.00 kB

Ca3P2O8 at 5 GPa, as DFT relaxed it:
R-3m; a 5.140, b 5.140, c 18.411, α 90.0, β 90.0, γ 120.0
Ca 3a 0.000 0.000 0.000
Ca 6c 0.667 0.333 0.131
P 6c 0.333 0.667 0.261
O 18h 0.658 0.829 0.100
O 6c 0.667 0.333 0.010
Ca has 6 or 10 O at 2.21–2.63 Å; P has 4 O at 1.52–1.54 Å.

VASP's OSZICAR for Ca3P2O8 at 5 GPa, and the stress from its OUTCAR, to which the script adds a correction for the finite basis (the Pulay stress):
       N       E                     dE             d eps       ncg     rms          rms(c)
DAV:   1    -0.140292472979E+03   -0.14029E+03   -0.25892E+00 11224   0.168E+01    0.166E+00
DAV:   2    -0.140296014778E+03   -0.35418E-02   -0.21894E-01 13008   0.421E+00    0.155E+00
DAV:   3    -0.140294495170E+03    0.15196E-02   -0.24239E-02 13952   0.129E+00    0.145E+00
DAV:   4    -0.140293888389E+03    0.60678E-03   -0.24200E-03 12560   0.490E-01    0.417E-01
DAV:   5    -0.140293244836E+03    0.64355E-03   -0.20656E-03 13352   0.390E-01    0.178E-01
DAV:   6    -0.140293309382E+03   -0.64546E-04   -0.56874E-04 11952   0.173E-01    0.930E-02
DAV:   7    -0.140293321819E+03   -0.12437E-04   -0.21702E-05 10168   0.474E-02    0.547E-02
DAV:   8    -0.140293346490E+03   -0.24671E-04   -0.81951E-06  8664   0.232E-02    0.436E-02
DAV:   9    -0.140293339807E+03    0.66829E-05   -0.16880E-06  6672   0.175E-02    0.165E-02
DAV:  10    -0.140293335836E+03    0.39711E-05   -0.87783E-07  6408   0.114E-02    0.208E-03
DAV:  11    -0.140293334663E+03    0.11725E-05   -0.58850E-07  6272   0.869E-03
   1 F= -.14029333E+03 E0= -.14029333E+03  d E =-.213229E-11
  in kB      47.64979    47.64979    47.63419    -0.00000    -0.00000    -0.00000
  external pressure =       47.64 kB  Pullay stress =        0.00 kB
